# A pull to the peak of the stress for F1-1: KRb4Mg9Au4H27

Its self-consistent runs, the preliminary ones and those for corrections included. Energies and band edges depend on the cutoff and k-points, and different programs and functionals share no zero. A gap that is reported also takes in k-points off these meshes
| Program | Functional | Cutoff (eV) | Cell | Å³/atom | k-points | Energy (eV) | Band edges on its mesh (eV) | Pressure (GPa) | Largest force (eV/Å) |
| --- | --- | --- | --- | --- | --- | --- | --- | --- | --- |
| Our DFT code | r2scan+rvv10 | 500 | Rb4K1Mg9Au4H27 | 14.778 | 10 | −85063.40634 | 3.5755 6.1101 | −0.004 | 0.0050 |
| Our DFT code | r2scan+rvv10 | 500 | Rb4K1Mg9Au4H27 | 14.778 | 36 | −85063.40594 | 3.5840 6.0754 | −0.003 | 0.0054 |
| Our DFT code | r2scan+rvv10 | 500 | Rb4K1Mg9Au4H27 | 14.842 | 14 | −85063.39207 | 3.5492 6.0762 | −0.208 | 0.0012 |
| Our DFT code | r2scan+rvv10 | 500 | Rb4K1Mg9Au4H27 | 14.991 | 14 | −85063.38715 | 3.4707 5.9817 | −0.396 | 0.0010 |
| Our DFT code | r2scan+rvv10 | 500 | Rb4K1Mg9Au4H27 | 14.991 | 14 | −85063.38602 | 3.4753 6.0000 | −0.427 | 0.0007 |
| Our DFT code | r2scan+rvv10 | 500 | Rb4K1Mg9Au4H27 | 14.841 | 14 | −85063.38663 | 3.5425 6.0835 | −0.186 | 0.0021 |
| Our DFT code | r2scan+rvv10 | 500 | Rb4K1Mg9Au4H27 | 14.841 | 14 | −85063.38757 | 3.5481 6.0725 | −0.204 | 0.0009 |
| Our DFT code | r2scan+rvv10 | 500 | Rb4K1Mg9Au4H27 | 14.841 | 14 | −85063.38896 | 3.5575 6.0748 | −0.207 | 0.0016 |
| Our DFT code | r2scan+rvv10 | 500 | Rb4K1Mg9Au4H27 | 14.855 | 14 | −85063.39216 | 3.5427 6.0700 | −0.227 | 0.0015 |
| Our DFT code | r2scan+rvv10 | 500 | Rb4K1Mg9Au4H27 | 15.078 | 14 | −85063.19386 | 3.4538 5.9772 | −0.842 | 0.0005 |
| Our DFT code | r2scan+rvv10 | 500 | Rb4K1Mg9Au4H27 | 15.357 | 14 | −85062.62504 | 3.3476 5.8398 | −1.527 | 0.0019 |
| Our DFT code | r2scan+rvv10 | 500 | Rb4K1Mg9Au4H27 | 15.331 | 14 | −85062.62542 | 3.3559 5.8561 | −1.497 | 0.0022 |
| Our DFT code | r2scan+rvv10 | 500 | Rb4K1Mg9Au4H27 | 15.563 | 14 | −85061.79540 | 3.2695 5.7469 | −2.007 | 0.0035 |
| Our DFT code | r2scan+rvv10 | 500 | Rb4K1Mg9Au4H27 | 15.535 | 14 | −85061.79700 | 3.2959 5.7640 | −1.991 | 0.0020 |
| Our DFT code | r2scan+rvv10 | 500 | Rb4K1Mg9Au4H27 | 15.716 | 14 | −85060.81005 | 3.2919 5.6187 | −2.291 | 0.0060 |
| Our DFT code | r2scan+rvv10 | 500 | Rb4K1Mg9Au4H27 | 15.605 | 14 | −85061.08485 | 3.3538 5.6312 | −1.738 | 0.0058 |
| Our DFT code | r2scan+rvv10 | 500 | Rb4K1Mg9Au4H27 | 15.402 | 14 | −85061.13677 | 3.4718 5.6958 | −1.580 | 0.0056 |
| Our DFT code | r2scan+rvv10 | 500 | Rb4K1Mg9Au4H27 | 15.395 | 14 | −85061.14798 | 3.4738 5.6749 | −1.538 | 0.0071 |
| Our DFT code | r2scan+rvv10 | 500 | Rb4K1Mg9Au4H27 | 15.419 | 14 | −85061.15195 | 3.4643 5.6554 | −1.544 | 0.0032 |
| Our DFT code | r2scan+rvv10 | 500 | Rb4K1Mg9Au4H27 | 15.432 | 14 | −85061.15587 | 3.4650 5.6379 | −1.541 | 0.0092 |
| Our DFT code | r2scan+rvv10 | 500 | Rb4K1Mg9Au4H27 | 15.422 | 14 | −85061.15354 | 3.4986 5.6228 | −1.582 | 0.0058 |
| Our DFT code | r2scan+rvv10 | 500 | Rb4K1Mg9Au4H27 | 15.420 | 14 | −85061.15933 | 3.4719 5.6432 | −1.533 | 0.0101 |
| Our DFT code | r2scan+rvv10 | 500 | Rb4K1Mg9Au4H27 | 15.436 | 14 | −85062.23767 | 3.3224 5.8076 | −1.761 | 0.0081 |
| Our DFT code | r2scan+rvv10 | 500 | Rb4K1Mg9Au4H27 | 15.629 | 14 | −85061.31625 | 3.2846 5.6985 | −2.175 | 0.0036 |
| Our DFT code | r2scan+rvv10 | 500 | Rb4K1Mg9Au4H27 | 15.586 | 14 | −85061.31827 | 3.3251 5.7252 | −2.162 | 0.0018 |
| Our DFT code | r2scan+rvv10 | 500 | Rb4K1Mg9Au4H27 | 15.388 | 14 | −85061.31677 | 3.4663 5.8090 | −2.080 | 0.0061 |
| Our DFT code | r2scan+rvv10 | 500 | Rb4K1Mg9Au4H27 | 15.484 | 14 | −85061.32169 | 3.4004 5.7674 | −2.120 | 0.0064 |
| Our DFT code | r2scan+rvv10 | 500 | Rb4K1Mg9Au4H27 | 15.477 | 14 | −85061.32229 | 3.4039 5.7711 | −2.113 | 0.0102 |
| Our DFT code | r2scan+rvv10 | 500 | Rb4K1Mg9Au4H27 | 15.520 | 14 | −85061.32262 | 3.3775 5.7559 | −2.141 | 0.0058 |
| Our DFT code | r2scan+rvv10 | 500 | Rb4K1Mg9Au4H27 | 15.496 | 14 | −85061.32306 | 3.3939 5.7637 | −2.125 | 0.0033 |
| Our DFT code | r2scan+rvv10 | 500 | Rb4K1Mg9Au4H27 | 15.480 | 14 | −85061.32340 | 3.4043 5.7704 | −2.118 | 0.0043 |
| Our DFT code | r2scan+rvv10 | 500 | Rb4K1Mg9Au4H27 | 15.340 | 14 | −85061.48881 | 3.3455 5.7403 | −1.496 | 0.0033 |
| Our DFT code | r2scan+rvv10 | 500 | Rb4K1Mg9Au4H27 | 15.471 | 14 | −85061.50748 | 3.2636 5.6569 | −1.594 | 0.0063 |
| Our DFT code | r2scan+rvv10 | 500 | Rb4K1Mg9Au4H27 | 15.770 | 14 | −85061.53604 | 3.1399 5.5160 | −1.736 | 0.0048 |
| Our DFT code | r2scan+rvv10 | 500 | Rb4K1Mg9Au4H27 | 15.879 | 14 | −85061.56130 | 3.1061 5.4878 | −1.703 | 0.0099 |
| Our DFT code | r2scan+rvv10 | 500 | Rb4K1Mg9Au4H27 | 15.770 | 14 | −85061.60012 | 3.1454 5.5181 | −1.593 | 0.0035 |
| Our DFT code | r2scan+rvv10 | 500 | Rb4K1Mg9Au4H27 | 15.518 | 14 | −85061.56229 | 3.3513 5.7744 | −2.061 | 0.0053 |
| Our DFT code | r2scan+rvv10 | 500 | Rb4K1Mg9Au4H27 | 15.468 | 14 | −85061.39692 | 3.3261 5.6873 | −1.031 | 0.0092 |
| Our DFT code | r2scan+rvv10 | 500 | Rb4K1Mg9Au4H27 | 15.482 | 14 | −85061.40813 | 3.3033 5.6741 | −1.055 | 0.0093 |
| Our DFT code | r2scan+rvv10 | 500 | Rb4K1Mg9Au4H27 | 15.599 | 14 | −85061.41557 | 3.2416 5.6134 | −1.159 | 0.0090 |
| Our DFT code | r2scan+rvv10 | 500 | Rb4K1Mg9Au4H27 | 15.597 | 14 | −85061.41691 | 3.2445 5.6031 | −1.145 | 0.0100 |
| Our DFT code | r2scan+rvv10 | 500 | Rb4K1Mg9Au4H27 | 15.574 | 14 | −85061.41737 | 3.2502 5.6123 | −1.116 | 0.0052 |
